# Phonons of Zr2Ti in DFT: Li20Zr2Ti

Calculated with VASP (r²SCAN+rVV10) and phonopy.

## The displacements

| Run | Atom | Displacement (Å) | Energy above the undisplaced cell (meV) | Restoring force over displacement (eV/Å²) | Electronic steps |
| --- | --- | --- | --- | --- | --- |
| 1 | Ti 1 | −0.0098 0.0139 0.0105 | 1.59 | 7.863 | 21 |
| 2 | Zr 17 | −0.0098 0.0139 0.0105 | 2.00 | 7.914 | 21 |
| 3 | Zr 17 | 0.0200 0.0000 0.0000 | 1.80 | 9.712 | 20 |
| 4 | Ti 1 | 0.0098 −0.0139 −0.0105 | 1.57 | 7.804 | 21 |
| 5 | Zr 17 | 0.0098 −0.0139 −0.0105 | 1.19 | 8.066 | 20 |
| 6 | Zr 17 | −0.0200 0.0000 0.0000 | 2.12 | 9.719 | 21 |

## The run that the report quotes

```
DAV:  15    -0.101738978883E+04   -0.37998E-04   -0.26715E-04  6272   0.367E-02    0.294E-03
DAV:  16    -0.101738980119E+04   -0.12356E-04   -0.14880E-04  6080   0.251E-02    0.135E-03
DAV:  17    -0.101738981048E+04   -0.92953E-05   -0.83492E-05  5720   0.217E-02    0.876E-04
DAV:  18    -0.101738981488E+04   -0.43923E-05   -0.46703E-05  5408   0.163E-02    0.889E-04
DAV:  19    -0.101738981808E+04   -0.32002E-05   -0.26538E-05  5336   0.136E-02    0.702E-04
DAV:  20    -0.101738982045E+04   -0.23755E-05   -0.15068E-05  5192   0.107E-02    0.445E-04
DAV:  21    -0.101738982179E+04   -0.13377E-05   -0.86267E-06  5144   0.899E-03
   1 F= -.10173898E+04 E0= -.10172951E+04  d E =-.189459E+00
```

```
  FREE ENERGIE OF THE ION-ELECTRON SYSTEM (eV)
  ---------------------------------------------------
  free  energy   TOTEN  =     -1017.38982179 eV

  energy  without entropy=    -1017.20036289  energy(sigma->0) =    -1017.29509234
 POSITION                                       TOTAL-FORCE (eV/Angst)
 -----------------------------------------------------------------------------------
      2.77041     -0.00000      4.41567         0.002653      0.000317      0.001486
      8.31124     -0.00000      4.41567        -0.031682     -0.011194      0.015429
      0.00000      3.91261      7.35946         0.001267      0.001093     -0.001045
      5.54083      3.91261      7.35946        -0.000491     -0.001932     -0.001505
      5.54083     -3.91261      7.35946        -0.005057      0.001165     -0.001104
     11.08166     -3.91261      7.35946         0.002133     -0.002462      0.001902
      2.77041      0.00000     10.30324         0.000323      0.001632     -0.000047
      8.31124      0.00000     10.30324         0.000245     -0.001571     -0.001371
      2.77041      0.00000      1.47189         0.002653      0.000317     -0.001486
      8.31124      0.00000      1.47189        -0.031682     -0.011194     -0.015429
      0.00000      3.91261      4.41567        -0.005057      0.001165      0.001104
      5.54083      3.91261      4.41567         0.002133     -0.002462     -0.001902
      5.54083     -3.91261      4.41567         0.001267      0.001093      0.001045
     11.08166     -3.91261      4.41567        -0.000491     -0.001932      0.001505
      2.77041      0.00000      7.35946         0.000323      0.001632      0.000047
      8.31124      0.00000      7.35946         0.000245     -0.001571      0.001371
     -0.62837      1.39344      2.94378         0.206069     -0.006578      0.000000
      4.93246      1.39344      2.94378         0.011533     -0.016809      0.000000
     -3.37879      5.30605      5.88757         0.010345     -0.017460      0.001902
      2.16204      5.30605      5.88757         0.012054     -0.019228     -0.000482
      2.16204     -2.51916      5.88757         0.010345     -0.017460     -0.001902
      7.70287     -2.51916      5.88757         0.012054     -0.019228      0.000482
     -0.60837      1.39344      8.83135         0.011795     -0.018608      0.000000
      4.93246      1.39344      8.83135         0.010479     -0.017473     -0.000000
      3.37878     -2.51916      2.94378        -0.011603     -0.012758      0.000000
      8.91961     -2.51916      2.94378        -0.008170     -0.010782      0.000000
      0.60837      1.39344      5.88757        -0.021234     -0.013302     -0.012483
      6.14920      1.39344      5.88757        -0.012536     -0.014560      0.003101
      6.14919     -6.43177      5.88757        -0.021234     -0.013302      0.012483
     11.69002     -6.43177      5.88757        -0.012536     -0.014560     -0.003101
      3.37878     -2.51916      8.83135        -0.007454     -0.016781      0.000000
      8.91961     -2.51916      8.83135        -0.012016     -0.011994     -0.000000
      2.16205      2.51916      2.94378        -0.036934     -0.009139      0.000000
      7.70288      2.51916      2.94378        -0.038961      0.027235      0.000000
     -0.60837      6.43177      5.88757         0.011782      0.012783     -0.000174
      4.93246      6.43177      5.88757         0.011508      0.014352     -0.000396
      4.93246     -1.39344      5.88757         0.011782      0.012783      0.000174
     10.47329     -1.39344      5.88757         0.011508      0.014352      0.000396
      2.16205      2.51916      8.83135         0.011457      0.012355     -0.000000
      7.70288      2.51916      8.83135         0.011689      0.014434      0.000000
      6.14920     -1.39344      2.94378        -0.010414      0.016296     -0.000000
     11.69003     -1.39344      2.94378        -0.022023      0.041402     -0.000000
      3.37879      2.51916      5.88757        -0.014416      0.017961     -0.002857
      8.91962      2.51916      5.88757        -0.013188      0.018380      0.001539
      8.91961     -5.30605      5.88757        -0.014416      0.017961      0.002857
     14.46044     -5.30605      5.88757        -0.013188      0.018380     -0.001539
      6.14920     -1.39344      8.83135        -0.012023      0.016300      0.000000
     11.69003     -1.39344      8.83135        -0.010834      0.020951     -0.000000
 -----------------------------------------------------------------------------------
    total drift:                                0.001113      0.000575     -0.000000
```

## Frequencies at the wave vectors that the supercell holds, in THz

(0.500, 0.000, 0.000): 2.61 2.64 2.89 3.22 3.73 4.26 4.42 4.60 4.70 5.11 5.24 5.80 5.95 5.97 7.13 7.14 7.26 7.32

(0.000, 0.500, 0.500): 2.65 2.77 3.14 3.74 3.84 4.46 4.85 4.85 4.88 4.91 5.04 5.91 6.24 6.46 6.60 6.63 6.93 7.45

(0.000, 0.000, 0.500): 2.68 2.68 3.05 3.05 3.87 3.87 4.50 4.50 5.25 5.25 5.62 5.62 6.50 6.50 6.91 6.91 7.27 7.27

(0.500, 0.500, 0.000): 2.89 2.89 3.31 3.31 4.09 4.09 4.48 4.48 5.07 5.07 5.22 5.22 6.62 6.62 7.03 7.03 7.35 7.35
